# Phonons of MoO3 in DFT: Sr3Sn2Mo7O28

Calculated with VASP (r²SCAN+rVV10) and phonopy.

## The displacements

| Run | Atom | Displacement (Å) | Energy above the undisplaced cell (meV) | Restoring force over displacement (eV/Å²) | Electronic steps |
| --- | --- | --- | --- | --- | --- |
| 1 | O 1 | 0.0000 0.0200 0.0000 | 4.25 | 15.814 | 9 |
| 2 | O 1 | 0.0094 0.0096 0.0148 | 2.78 | 8.263 | 9 |
| 3 | O 1 | 0.0200 0.0000 −0.0001 | 6.13 | 25.307 | 9 |
| 4 | O 5 | 0.0000 0.0200 0.0000 | 3.24 | 9.529 | 9 |
| 5 | O 5 | 0.0094 0.0096 0.0148 | 4.32 | 14.812 | 9 |
| 6 | O 5 | 0.0200 0.0000 −0.0001 | 2.25 | 5.384 | 9 |
| 7 | O 13 | 0.0000 0.0200 0.0000 | 5.86 | 23.405 | 9 |
| 8 | O 13 | 0.0094 0.0096 0.0148 | 5.64 | 22.233 | 9 |
| 9 | O 13 | 0.0200 0.0000 −0.0001 | 5.14 | 19.663 | 9 |
| 10 | Mo 49 | 0.0000 0.0200 0.0000 | 9.11 | 40.675 | 9 |
| 11 | Mo 49 | 0.0094 0.0096 0.0148 | 11.70 | 52.695 | 9 |
| 12 | Mo 49 | 0.0200 0.0000 −0.0001 | 9.90 | 43.584 | 9 |
| 13 | O 1 | 0.0000 −0.0200 0.0000 | 4.33 | 15.579 | 9 |
| 14 | O 1 | −0.0094 −0.0096 −0.0148 | 2.83 | 8.242 | 9 |
| 15 | O 1 | −0.0200 0.0000 0.0001 | 5.90 | 23.405 | 9 |
| 16 | O 5 | 0.0000 −0.0200 0.0000 | 2.85 | 9.467 | 9 |
| 17 | O 5 | −0.0094 −0.0096 −0.0148 | 3.92 | 14.920 | 9 |
| 18 | O 5 | −0.0200 0.0000 0.0001 | 2.19 | 5.321 | 9 |
| 19 | O 13 | 0.0000 −0.0200 0.0000 | 5.55 | 22.206 | 9 |
| 20 | O 13 | −0.0094 −0.0096 −0.0148 | 5.49 | 21.963 | 9 |
| 21 | O 13 | −0.0200 0.0000 0.0001 | 4.95 | 19.303 | 9 |
| 22 | Mo 49 | 0.0000 −0.0200 0.0000 | 9.80 | 42.256 | 9 |
| 23 | Mo 49 | −0.0094 −0.0096 −0.0148 | 11.36 | 50.990 | 9 |
| 24 | Mo 49 | −0.0200 0.0000 0.0001 | 9.58 | 42.238 | 9 |

## The run that the report quotes

```
DAV:   3    -0.837576384289E+03    0.50758E+00   -0.14268E+00  7952   0.607E+00    0.137E+00
DAV:   4    -0.837585312288E+03   -0.89280E-02   -0.22148E-01  7560   0.137E+00    0.522E-01
DAV:   5    -0.837584875993E+03    0.43629E-03   -0.10923E-02  7968   0.524E-01    0.236E-01
DAV:   6    -0.837585307277E+03   -0.43128E-03   -0.15257E-03  8032   0.183E-01    0.766E-02
DAV:   7    -0.837585268725E+03    0.38552E-04   -0.40230E-04  7424   0.984E-02    0.481E-02
DAV:   8    -0.837585281154E+03   -0.12429E-04   -0.73280E-05  7192   0.303E-02    0.345E-02
DAV:   9    -0.837585281114E+03    0.39363E-07   -0.38443E-06  4176   0.147E-02
   1 F= -.83758528E+03 E0= -.83758528E+03  d E =-.468905E-60
```

```
  FREE ENERGIE OF THE ION-ELECTRON SYSTEM (eV)
  ---------------------------------------------------
  free  energy   TOTEN  =      -837.58528111 eV

  energy  without entropy=     -837.58528111  energy(sigma->0) =     -837.58528111
 POSITION                                       TOTAL-FORCE (eV/Angst)
 -----------------------------------------------------------------------------------
      2.26397      2.24471      1.52245        -0.006192      0.007394      0.002808
      2.26397      7.25222      1.52245        -0.005047      0.005134      0.002944
      7.50643      2.24471      1.49582         0.004741     -0.000743     -0.003096
      7.50643      7.25222      1.49582         0.007189     -0.002066     -0.005132
      3.74286     11.78199      3.77429        -0.009265      0.000204      0.017634
      3.74286      6.77448      3.77429        -0.008850     -0.017615      0.019414
      8.98532     11.78199      3.74766        -0.008266     -0.013210     -0.024942
      8.98532      6.77448      3.74766        -0.003813      0.005820     -0.045944
     13.12083     12.77783      6.08768         0.355323     -0.164311      0.040769
     13.12083      7.77032      6.08768         0.026608     -0.025145     -0.009336
      7.87837     12.77783      6.11432        -0.047087      0.012408      0.005915
      7.87837      7.77032      6.11432        -0.032528      0.028159      0.013581
     10.44043     12.30961      6.09396         0.206214      0.202346     -0.032291
     10.44043      7.30210      6.09396         0.025679      0.027571      0.010698
      5.19796     12.30961      6.12060        -0.046902     -0.025107     -0.005049
      5.19796      7.30210      6.12060        -0.031793     -0.026889     -0.007287
     14.05649     10.75182      7.56604        -0.004138      0.009899     -0.035625
     14.05649      5.74431      7.56604        -0.002535     -0.000901     -0.031371
      8.81403     10.75182      7.59268        -0.006482      0.008816      0.011393
      8.81403      5.74431      7.59268        -0.006302      0.018576      0.017809
      4.94437      2.71293      1.51618         0.005547      0.006845      0.000862
      4.94437      7.72044      1.51618         0.003432      0.002999      0.002698
     10.18683      2.71293      1.48954         0.002529      0.002632     -0.003334
     10.18683      7.72044      1.48954         0.000665      0.003343     -0.005775
     12.57760     10.27408      5.31420         0.025632      0.034991     -0.000549
     12.57760      5.26656      5.31420        -0.040374     -0.029654     -0.011802
      7.33513     10.27408      5.34084        -0.031528     -0.023409      0.006468
      7.33513      5.26656      5.34084        -0.051844     -0.027854      0.009497
      4.77308      4.79834      5.36120        -0.033316      0.015994     -0.008399
      4.77308      9.80585      5.36120        -0.036435      0.028704     -0.010865
     10.01554      4.79834      5.33456        -0.019558      0.070360      0.013192
     10.01554      9.80585      5.33456         0.013130     -0.029560     -0.000700
     10.61172     10.22420      2.24894        -0.002826      0.003708     -0.000794
     10.61172      5.21669      2.24894        -0.000565      0.002317     -0.002347
      5.36926     10.22420      2.27557        -0.003909      0.005709      0.004449
      5.36926      5.21669      2.27557        -0.004513      0.005384      0.002843
      2.80720      4.74847      2.29593        -0.003582     -0.000856      0.005684
      2.80720      9.75598      2.29593        -0.001219      0.002185      0.003800
      8.04966      4.74847      2.26930        -0.000061      0.002582     -0.003720
      8.04966      9.75598      2.26930         0.002902      0.004021     -0.001930
     11.64194      3.24055      3.83584         0.023456      0.008329      0.019658
     11.64194      8.24807      3.83584         0.004356      0.008860      0.009250
      6.39948      3.24055      3.86248        -0.002134      0.007813      0.006321
      6.39948      8.24807      3.86248        -0.001497      0.008427      0.007928
      1.32831      4.27072      0.04409        -0.002172     -0.008058      0.011105
      1.32831      9.27823      0.04409        -0.003623     -0.008494      0.012021
      6.57077      4.27072      0.01746         0.005286     -0.008966      0.006061
      6.57077      9.27823      0.01746         0.066869     -0.022805     -0.030762
     11.59055     13.68160      6.07187        -0.874994      0.007102      0.030312
     11.57055      8.67409      6.07197        -0.075147     -0.002851     -0.005149
      6.32809     13.68160      6.09861         0.095528      0.030373     -0.014268
      6.32809      8.67409      6.09861         0.060410      0.013964     -0.013034
      3.64296     11.17785      5.38319         0.117965     -0.135790     -0.018513
      3.64296      6.17033      5.38319         0.118750      0.094920      0.014259
      8.88542     11.17785      5.35655         0.117709      0.096035      0.030771
      8.88542      6.17033      5.35655         0.115352     -0.131503      0.004546
      3.81425      1.34094      1.53816         0.010363     -0.027078     -0.025499
      3.81425      6.34845      1.53816         0.016557     -0.011936     -0.023913
      9.05671      1.34094      1.51153        -0.002278     -0.000496      0.042783
      9.05671      6.34845      1.51153        -0.000774     -0.007185      0.058175
     11.74184      3.84469      2.22695        -0.009603     -0.010345     -0.022465
     11.74184      8.85221      2.22695        -0.000815     -0.011499     -0.014268
      6.49938      3.84469      2.25359        -0.000891     -0.010861     -0.008153
      6.49938      8.85221      2.25359        -0.009336     -0.008737     -0.019333
 -----------------------------------------------------------------------------------
    total drift:                               -0.000084      0.000733      0.000048
```

## Frequencies at the wave vectors that the supercell holds, in THz

(0.500, 0.500, 0.000): 2.66 2.66 3.20 3.20 3.91 3.91 4.46 4.46 6.07 6.07 6.37 6.37 6.89 6.89 7.16 7.16 8.05 8.05 8.64 8.64 8.92 8.92 9.95 9.95 10.36 10.36 10.74 10.74 11.14 11.14 12.45 12.45 13.57 13.57 13.98 13.98 19.30 19.30 19.73 19.73 25.17 25.17 26.05 26.05 28.50 28.50 30.16 30.16

(0.500, 0.000, 0.500): 3.31 3.31 3.36 3.36 3.89 3.89 4.03 4.03 5.64 5.64 5.86 5.86 6.26 6.26 7.21 7.21 7.26 7.26 8.02 8.02 9.13 9.13 9.40 9.40 11.08 11.08 11.24 11.24 11.77 11.77 12.45 12.45 12.99 12.99 13.44 13.44 20.78 20.78 20.92 20.92 24.53 24.53 26.10 26.10 29.65 29.65 29.83 29.83

(0.000, 0.500, 0.500): 3.45 3.45 3.59 3.59 4.08 4.08 4.94 4.94 5.55 5.55 6.10 6.10 6.52 6.52 7.34 7.34 8.36 8.36 8.49 8.49 8.75 8.75 9.52 9.52 10.84 10.84 11.23 11.23 11.48 11.48 12.20 12.20 12.66 12.66 13.39 13.39 21.56 21.56 22.25 22.25 25.19 25.19 25.30 25.30 29.59 29.59 30.06 30.06

Further known sources of error: the phonons' missing dipole–dipole term.
